# Powder patterns and thermal motion: FrMnCl3, polymorph S20

DFT here is VASP in r²SCAN+rVV10.

The nominal charges in FrMnCl3 are Fr +1, Mn +2 and Cl -1.

Conventional cell of polymorph S20 in DFT, without thermal expansion
| Space group | a (Å) | b | c | α (°) | β | γ |
| --- | --- | --- | --- | --- | --- | --- |
| P1 | 7.230 | 8.307 | 9.384 | 111.4 | 112.5 | 90.1 |

Its highest X-ray peaks from 2θ = 3.1° to 70°, simulated for a wavelength of 1.5406 Å and lines 0.12° wide, each given by the reflection that adds the most at its top
| h k l | d (Å) | 2θ (°) | Peak's height (highest = 100) |
| --- | --- | --- | --- |
| 1 1 0 | 4.623 | 19.18 | 91 |
| 1 1 −2 | 4.369 | 20.31 | 100 |
| 0 0 2 | 3.980 | 22.32 | 40 |
| 2 0 −1 | 3.615 | 24.61 | 47 |
| 2 2 −2 | 2.720 | 32.91 | 43 |
| 2 0 −3 | 2.674 | 33.48 | 66 |

Mean square displacements in S20 at 300 K, in PET-MAD (Å²)
| Cl | Mn | Fr |
| --- | --- | --- |
| 0.0315 | 0.0181 | 0.0434 |

Limits and warnings
Texture, absorption, anomalous scattering and diffuse scattering are left out.
The peaks' angles have no error bar, since PET-MAD's relaxed structure is too far from DFT's for their lines to be compared.
No thermal expansion could be calculated for S20, so its cell is the static one, and a warm sample's lines would shift.
For these phonons DFT's structure of S20 was relaxed afresh in PET-MAD, which changed it by −3.7% in volume and up to 0.78 Å in an atom's place. Only the thermal motion and expansion come from the result, which can differ from the search's structure too.
In S20 46% of the rms force at 300 K isn't harmonic, so its values at that temperature and above are rough.
For Fr in S20 42% of the rms force isn't harmonic at 100 K, so that element's motion is rough from there.
No separate long-range electric term is added to the phonons, so the splitting of longitudinal from transverse optical modes is missing at Γ and rough near it.
Fluorescence from Mn would raise the background at this wavelength (copper Kα₁).
No neutron scattering length is tabulated for Fr in pymatgen, so there is no neutron pattern.

Potential
The potential here is PET-MAD (pet-mad-s v1.6.0), an open one that learned r²SCAN and covers these elements. It has no spin–orbit coupling, and no bar covers that. Fr is given a mass of 223.02, and the heat and damage of radioactive decay are left out.
